# The study of a defect in HSE06 for F1-1: Na15TaVSbO15

Its self-consistent runs, the preliminary ones and those for corrections included. Energies and band edges depend on the cutoff and k-points, and different programs and functionals share no zero. A gap that is reported also takes in k-points off these meshes
| Program | Functional | Cutoff (eV) | Cell | Å³/atom | k-points | Energy (eV) | Band edges on its mesh (eV) | Pressure (GPa) | Largest force (eV/Å) |
| --- | --- | --- | --- | --- | --- | --- | --- | --- | --- |
| Our DFT code | r2scan+rvv10 | 500 | Na15Ta1V1Sb1O15 | 13.297 | 10 | −50229.11358 | 4.9079 7.3909 | 0.198 | 0.1117 |
| Our DFT code | r2scan+rvv10 | 500 | Na15Ta1V1Sb1O15 | 13.364 | 10 | −50229.11676 | 4.8647 7.3362 | −0.005 | 0.0059 |
| Our DFT code | r2scan+rvv10 | 500 | Na15Ta1V1Sb1O15 | 13.364 | 32 | −50229.11684 | 4.8653 7.3362 | −0.005 | 0.0058 |
| Our DFT code | r2scan (the frozen core as stored) | 500 | Na15Ta1V1Sb1O15 | 13.364 | 10 | −50245.40253 | 4.8934 7.4335 | 0.716 | 0.0459 |
| Our DFT code | r2scan (the frozen core as stored) | 500 | Na15Ta1V1Sb1O15 | 13.364 | 32 | −50245.40260 | 4.8939 7.4284 | 0.716 | 0.0458 |
| Our DFT code | r2scan (the frozen core as stored) | 500 | Na15Ta1V1Sb1O15 | 13.364 | 32 | −50245.40260 | 4.8939 7.4284 |  |  |
| Our DFT code | hse06 (the frozen core as stored) | 500 | Na15Ta1V1Sb1O15 | 13.364 | 12 | −50161.73732 | 4.1290 7.7302 |  |  |
| Our DFT code | r2scan (the frozen core as stored) | 500 | Na15Ta1V1Sb1O15 | 13.364 | 16 | −50245.40258 | 4.8853 7.4402 | 0.716 | 0.0458 |
| VASP | r2scan | 420 | Na15Ta1V1Sb1O15 | 13.364 | 16 | −298.26217 |  | −0.999 | 0.4174 |
| VASP | r2scan+rvv10 | 420 | Na15Ta1V1Sb1O15 | 13.364 | 16 | −290.65286 |  | −1.751 | 0.4530 |
| Our DFT code | r2scan | 500 | Na15Ta1V1Sb1O15 | 13.364 | 10 | −50245.38974 | 4.8948 7.4363 | 0.745 | 0.0405 |
| Our DFT code | r2scan | 500 | Na15Ta1V1Sb1O15 | 13.364 | 32 | −50245.38981 | 4.8953 7.4312 | 0.745 | 0.0405 |
| Our DFT code | r2scan | 500 | Na15Ta1V1Sb1O15 | 13.364 | 10 | −50245.38974 | 4.8948 7.4363 |  |  |
| Our DFT code | r2scan | 500 | Na15Ta1V1Sb1O15 | 13.364 | 19 | −50245.38977 | 4.8918 7.4322 |  |  |

Its other runs
| Program | Run | Functional | Cutoff or basis | Atoms | k-mesh | Charge | Energy (eV) | Levels round the gap (eV) |
| --- | --- | --- | --- | --- | --- | --- | --- | --- |
| VASP | supercell | pbesol | 300 eV | 66 | one point |  | −374.99421 | 1.966 1.982 4.165 4.194 |
| VASP | supercell | pbesol | 300 eV | 66 | one point |  | −362.08488 | 2.126 2.133 4.235 4.343 |
| VASP | supercell | pbesol | 300 eV | 66 | one point | +2 | −365.97532 | 1.767 1.779 1.792 4.371 |
| VASP | supercell | pbesol | 300 eV | 66 | one point | +2 | −365.97538 | 1.765 1.777 1.792 4.367 |
| VASP | supercell | pbesol | 300 eV | 66 | one point | +2 | −363.44265 | 2.326 2.360 3.064 3.380 |
| VASP | supercell | pbesol | 300 eV | 66 | one point | -2 | −354.39365 | 2.295 3.561 4.170 4.177 |
| VASP | supercell | pbesol | 300 eV | 66 | one point | -2 | −354.39340 | 2.297 3.581 4.170 4.178 |
| VASP | supercell | pbesol | 300 eV | 66 | one point | -2 | −354.38878 | 2.292 3.537 4.180 4.188 |
| VASP | supercell | pbesol | 300 eV | 66 | one point | -2 | −354.39165 | 2.292 3.548 4.164 4.172 |
| VASP | supercell | pbesol | 300 eV | 66 | one point | -2 | −354.39163 | 2.284 3.555 4.196 4.202 |
| VASP | supercell | pbesol | 300 eV | 66 | one point |  | −358.11813 | 2.230 2.608 4.277 4.303 |
| VASP | supercell | pbesol | 300 eV | 66 | one point | -1 | −358.19113 | 2.122 3.530 4.257 4.271; 2.104 2.137 4.073 4.269 |
| VASP | supercell | pbesol | 300 eV | 66 | one point | -1 | −358.19097 | 2.124 3.527 4.255 4.269; 2.109 2.139 4.069 4.267 |
| VASP | supercell | pbesol | 300 eV | 66 | one point | -1 | −358.18940 | 2.120 3.544 4.254 4.267; 2.102 2.136 4.082 4.266 |
| VASP | supercell | pbesol | 300 eV | 66 | one point | +1 | −364.14712 | 1.869 1.881 4.314 4.438; 1.959 1.990 2.002 4.319 |
| VASP | supercell | pbesol | 300 eV | 66 | one point | +1 | −364.14345 | 1.867 1.884 4.320 4.440; 1.958 1.989 2.001 4.324 |
| VASP | supercell | pbesol | 300 eV | 66 | one point | +1 | −364.14694 | 1.871 1.882 4.308 4.438; 1.961 1.991 2.003 4.312 |
| VASP | supercell | r2scan+rvv10 | 420 eV | 66 | one point |  | −581.33720 | 1.194 1.213 3.674 3.701 |
| VASP | supercell | r2scan+rvv10 | 420 eV | 66 | one point |  | −553.30272 | 1.341 1.359 3.827 3.861 |
| VASP | supercell | r2scan+rvv10 | 420 eV | 66 | one point | +2 | −553.13761 | 1.599 1.626 2.783 3.155 |
| VASP | supercell | r2scan+rvv10 | 420 eV | 66 | one point | -2 | −546.60605 | 1.544 2.874 3.674 3.678 |
| VASP | supercell | r2scan+rvv10 | 420 eV | 66 | one point | -1 | −549.96354 | 1.345 2.764 3.768 3.777; 1.339 1.360 3.703 3.777 |
| VASP | supercell distorted for a carrier | pbesol | 300 eV | 66 | one point |  | −361.47538 | 2.735 3.078 4.184 4.226 |
| VASP | supercell distorted for a carrier | pbesol | 300 eV | 66 | one point |  | −361.21300 | 2.159 3.184 4.131 4.148 |
| VASP | supercell distorted for a carrier | pbesol | 300 eV | 66 | one point |  | −361.42203 | 2.114 2.768 4.160 4.188 |
| VASP | supercell distorted for a carrier | r2scan+rvv10 | 420 eV | 66 | one point |  | −552.65559 | 2.009 2.357 3.726 3.756 |
| VASP | supercell distorted for a carrier | r2scan+rvv10 | 420 eV | 66 | one point |  | −552.40737 | 1.388 2.406 3.660 3.672 |
| VASP | supercell | pbesol | 300 eV | 66 | one point |  | −362.08485 | 2.122 2.131 4.238 4.339 |
| VASP | supercell | pbesol | 300 eV | 66 | one point |  | −362.08431 | 2.119 2.128 4.239 4.336 |
| VASP | supercell | pbesol | 300 eV | 66 | one point |  | −374.99030 | 1.963 1.979 4.175 4.204 |
| VASP | supercell | hse06 | 420 eV | 66 | one point |  | −421.00449 | 0.615 0.624 4.298 4.379 |
| VASP | supercell | hse06 | 420 eV | 66 | one point | -1 | −417.40313 | 0.618 2.456 4.266 4.273; 0.606 0.633 4.095 4.272 |
| VASP | supercell | hse06 | 420 eV | 66 | one point |  | −434.66901 | 0.466 0.480 4.194 4.221 |
| VASP | supercell | hse06 | 420 eV | 66 | one point | -2 | −413.91109 | 0.864 2.570 4.143 4.146 |
| VASP | supercell | hse06 | 420 eV | 66 | one point | +1 | −422.01666 | 0.715 0.742 4.311 4.505; 0.716 0.742 1.645 4.317 |
